# A search for the first reaction for S9: TaTlRuO5

Its self-consistent runs, the preliminary ones and those for corrections included. Energies and band edges depend on the cutoff and k-points, and different programs and functionals share no zero
| Program | Functional | Cutoff (eV) | Cell | Å³/atom | k-points | Energy (eV) | Pressure (GPa) | Largest force (eV/Å) |
| --- | --- | --- | --- | --- | --- | --- | --- | --- |
| VASP | r2scan+rvv10 (spin) | 500 | Ru2O4 | 10.396 | 15 | −80.16348 |  | 0.1386 |
| VASP | r2scan+rvv10 | 600 | Ru2O4 | 10.327 | 24 | −80.19025 | −0.016 | 0.0177 |
| VASP | r2scan+rvv10 (spin) | 500 | Ru2O4 | 10.327 | 33 | −80.16431 |  | 0.0301 |
| VASP | r2scan+rvv10 | 500 | Ru2O4 | 10.327 | 33 | −80.16432 |  | 0.0307 |
| VASP | r2scan+rvv10 (spin) | 500 | Ru2O4 | 10.327 | 33 | −80.23112 |  | 0.1119 |
| VASP | r2scan+rvv10 (spin) | 500 | Ru4O8 | 10.327 | 18 | −160.34612 |  | 0.3555 |
| VASP | r2scan+rvv10 (spin) | 500 | Ru4O8 | 10.327 | 32 | −160.32042 |  | 0.1981 |
| VASP | r2scan+rvv10 (spin) | 500 | Ru4O8 | 10.327 | 17 | −160.34830 |  | 0.3839 |
| VASP | r2scan+rvv10 (spin) | 600 | Ru4O8 | 10.333 | 13 | −160.41012 | 0.019 | 0.0025 |
| VASP | r2scan+rvv10 (spin) | 600 | Ru4O8 | 10.324 | 13 | −160.40806 | −0.023 | 0.0008 |
| VASP | r2scan+rvv10 (spin) | 600 | Ru2O4 | 10.422 | 24 | −80.24957 | 0.023 | 0.0257 |
| VASP | r2scan+rvv10 (spin) | 600 | Ru2O4 | 10.422 | 84 | −80.25477 | −0.007 | 0.0274 |
| VASP | r2scan+rvv10 (spin) | 500 | Ta8Tl8O24 | 15.088 | 6 | −1065.60578 |  | 0.1362 |
| VASP | r2scan+rvv10 | 600 | Ta8Tl8O24 | 14.961 | 4 | −1065.70074 | 0.033 | 0.0146 |
| VASP | r2scan+rvv10 | 600 | Ta8Tl8O24 | 14.961 | 14 | −1065.68784 | 0.064 | 0.0097 |
| VASP | r2scan+rvv10 | 600 | O1H2 | 650.000 | 1 | −15.06425 | −0.002 | 0.0013 |
| VASP | r2scan+rvv10 | 600 | O1H2 | 650.000 | 1 | −15.06426 | −0.002 | 0.0012 |
| VASP | r2scan+rvv10 (spin) | 500 | H24O12 | 7.553 | 6 | −189.25167 |  | 0.1471 |
| VASP | r2scan+rvv10 | 600 | H24O12 | 7.623 | 6 | −189.36404 | 0.038 | 0.0119 |
| VASP | r2scan+rvv10 | 600 | H24O12 | 7.623 | 16 | −189.36406 | −0.232 | 0.0119 |
| VASP | r2scan+rvv10 (spin) | 500 | H24O12 | 7.799 | 6 | −189.14530 |  | 0.1302 |
| VASP | r2scan+rvv10 | 600 | H24O12 | 7.701 | 6 | −189.29032 | 0.011 | 0.0062 |
| VASP | r2scan+rvv10 | 600 | H24O12 | 7.701 | 18 | −189.29003 | −0.193 | 0.0065 |
| VASP | r2scan+rvv10 (spin) | 500 | H8O4 | 6.227 | 12 | −63.04217 |  | 0.1829 |
| VASP | r2scan+rvv10 | 600 | H8O4 | 6.064 | 12 | −63.09340 | 0.126 | 0.0226 |
| VASP | r2scan+rvv10 | 600 | H8O4 | 6.064 | 40 | −63.09294 | −0.169 | 0.0225 |
| VASP | r2scan+rvv10 (spin) | 500 | Ta4H8O14 | 11.372 | 8 | −366.54761 |  | 0.2979 |
| VASP | r2scan+rvv10 | 600 | Ta4H8O14 | 11.282 | 7 | −366.62342 | 0.021 | 0.0056 |
| VASP | r2scan+rvv10 | 600 | Ta4H8O14 | 11.282 | 24 | −366.62791 | 0.018 | 0.0107 |
| VASP | r2scan+rvv10 (spin) | 500 | Tl2O4H6 | 11.551 | 17 | −160.44468 |  | 0.5122 |
| VASP | r2scan+rvv10 | 600 | Tl2O4H6 | 11.038 | 10 | −160.50896 | 0.032 | 0.0183 |
| VASP | r2scan+rvv10 | 600 | Tl2O4H6 | 11.038 | 37 | −160.51176 | −0.059 | 0.0253 |
